# A search for the voltage window for F1-1: Si4SnPbO12

Its self-consistent runs, the preliminary ones and those for corrections included. Energies and band edges depend on the cutoff and k-points, and different programs and functionals share no zero
| Program | Functional | Cutoff (eV) | Cell | Å³/atom | k-points | Energy (eV) | Pressure (GPa) | Largest force (eV/Å) |
| --- | --- | --- | --- | --- | --- | --- | --- | --- |
| VASP | r2scan+rvv10 (spin) | 500 | Pb4O8 | 13.766 | 12 | −280.52126 |  | 0.0441 |
| VASP | r2scan+rvv10 | 600 | Pb4O8 | 13.588 | 16 | −280.52996 | −0.017 | 0.0040 |
| VASP | r2scan+rvv10 | 600 | Pb4O8 | 13.588 | 63 | −280.52738 | −0.116 | 0.0038 |
| VASP | r2scan+rvv10 (spin) | 500 | Si3O6 | 12.652 | 13 | −88.07432 |  | 0.0494 |
| VASP | r2scan+rvv10 | 600 | Si3O6 | 12.206 | 7 | −88.09408 | −0.076 | 0.0245 |
| VASP | r2scan+rvv10 | 600 | Si3O6 | 12.206 | 27 | −88.09413 | −0.072 | 0.0242 |
| VASP | r2scan+rvv10 (spin) | 500 | Sn2O4 | 12.091 | 15 | −83.33456 |  | 0.0493 |
| VASP | r2scan+rvv10 | 600 | Sn2O4 | 12.034 | 12 | −83.33603 | −0.226 | 0.0032 |
| VASP | r2scan+rvv10 | 600 | Sn2O4 | 12.034 | 42 | −83.34061 | −0.148 | 0.0051 |
| VASP | r2scan+rvv10 (spin) | 500 | Li4Si2O6 | 9.710 | 14 | −101.38569 |  | 0.0599 |
| VASP | r2scan+rvv10 | 600 | Li4Si2O6 | 9.658 | 12 | −101.41079 | −0.004 | 0.0099 |
| VASP | r2scan+rvv10 | 600 | Li4Si2O6 | 9.658 | 42 | −101.41101 | −0.007 | 0.0099 |
| VASP | r2scan+rvv10 (spin) | 500 | Si12Pb12O36 | 15.133 | 4 | −1122.52062 |  | 0.1347 |
| VASP | r2scan+rvv10 | 600 | Si12Pb12O36 | 14.601 | 4 | −1122.73756 | 0.036 | 0.0083 |
| VASP | r2scan+rvv10 | 600 | Si12Pb12O36 | 14.601 | 13 | −1122.73753 | 0.020 | 0.0084 |
| VASP | r2scan+rvv10 (spin) | 500 | Sn12O24 | 12.013 | 6 | −499.65001 |  | 0.0407 |
| VASP | r2scan+rvv10 | 600 | Sn12O24 | 11.934 | 6 | −499.66321 | 0.078 | 0.0116 |
| VASP | r2scan+rvv10 | 600 | Sn12O24 | 11.934 | 18 | −499.67824 | 0.055 | 0.0099 |
| VASP | r2scan+rvv10 (spin) | 500 | Li4Si4O10 | 11.253 | 8 | −160.07891 |  | 0.1034 |
| VASP | r2scan+rvv10 | 600 | Li4Si4O10 | 11.161 | 8 | −160.11049 | −0.026 | 0.0117 |
| VASP | r2scan+rvv10 | 600 | Li4Si4O10 | 11.161 | 27 | −160.11185 | −0.021 | 0.0107 |
| VASP | r2scan+rvv10 (spin) | 500 | Li8Si12O28 | 12.027 | 6 | −437.36615 |  | 0.1235 |
| VASP | r2scan+rvv10 | 600 | Li8Si12O28 | 11.814 | 5 | −437.50330 | 0.040 | 0.0248 |
| VASP | r2scan+rvv10 | 600 | Li8Si12O28 | 11.814 | 15 | −437.50396 | −0.035 | 0.0246 |
